# The study of a defect for F2-1: Y2Si3Se3F30

Its self-consistent runs, the preliminary ones and those for corrections included. Energies and band edges depend on the cutoff and k-points, and different programs and functionals share no zero. A gap that is reported also takes in k-points off these meshes
| Program | Functional | Cutoff (eV) | Cell | Å³/atom | k-points | Energy (eV) | Band edges on its mesh (eV) | Pressure (GPa) | Largest force (eV/Å) |
| --- | --- | --- | --- | --- | --- | --- | --- | --- | --- |
| Our DFT code | r2scan+rvv10 | 500 | Y2Si3Se3F30 | 14.144 | 13 | −50371.33408 | 0.4919 6.0233 | −0.217 | 0.1045 |
| Our DFT code | r2scan+rvv10 | 500 | Y2Si3Se3F30 | 14.103 | 13 | −50371.33600 | 0.5064 6.0572 | 0.000 | 0.0013 |
| Our DFT code | r2scan+rvv10 | 500 | Y2Si3Se3F30 | 14.103 | 46 | −50371.33592 | 0.5074 6.0572 | 0.000 | 0.0013 |
| Our DFT code | r2scan (the frozen core as stored) | 500 | Y2Si3Se3F30 | 14.103 | 13 | −50390.08536 | 0.5021 6.0678 | 0.702 | 0.0807 |
| Our DFT code | r2scan (the frozen core as stored) | 500 | Y2Si3Se3F30 | 14.103 | 46 | −50390.08528 | 0.5034 6.0678 | 0.702 | 0.0807 |
| Our DFT code | r2scan (the frozen core as stored) | 500 | Y2Si3Se3F30 | 14.103 | 46 | −50390.08528 | 0.5034 6.0678 |  |  |
| Our DFT code | hse06 (the frozen core as stored) | 500 | Y2Si3Se3F30 | 14.103 | 7 | −50289.73897 | −0.2867 6.5347 |  |  |
| Our DFT code | r2scan (the frozen core as stored) | 500 | Y2Si3Se3F30 | 14.103 | 22 | −50390.08520 | 0.5027 6.0717 | 0.702 | 0.0807 |
| VASP | r2scan | 420 | Y2Si3Se3F30 | 14.103 | 22 | −315.51500 |  | −4.506 | 0.4208 |
| VASP | r2scan+rvv10 | 420 | Y2Si3Se3F30 | 14.103 | 22 | −306.58377 |  | −5.243 | 0.4794 |
| Our DFT code | r2scan | 500 | Y2Si3Se3F30 | 14.103 | 13 | −50390.09218 | 0.5060 6.0720 | 0.775 | 0.0601 |
| Our DFT code | r2scan | 500 | Y2Si3Se3F30 | 14.103 | 46 | −50390.09210 | 0.5073 6.0720 | 0.775 | 0.0601 |
| Our DFT code | r2scan | 500 | Y2Si3Se3F30 | 14.103 | 13 | −50390.09218 | 0.5060 6.0720 |  |  |
| Our DFT code | r2scan | 500 | Y2Si3Se3F30 | 14.103 | 13 | −50390.09219 | 0.5060 6.0720 |  |  |
| VASP | r2scan+rvv10 (spin) | 420 | O2 | 764.940 | 1 | −11.34130 |  | −0.025 | 1.5171 |
| VASP | r2scan+rvv10 | 420 | Se3 | 29.201 | 38 | −42.45748 |  | −0.683 | 0.0595 |
| VASP | r2scan+rvv10 | 420 | Si2 | 20.168 | 22 | −17.40455 |  | −0.678 | 0.0000 |
| VASP | r2scan+rvv10 | 420 | Y2 | 33.466 | 80 | −40.07791 |  | −0.453 | 0.0000 |
| Our DFT code | r2scan+rvv10 (spin) | 500 | Se4F16 | 16.294 | 12 | −34847.22025 | −0.0299 4.8282 | −1.292 | 0.1923 |
| Our DFT code | r2scan+rvv10 | 500 | Se4F16 | 14.486 | 8 | −34847.33780 | 0.9571 5.9520 | 0.048 | 0.0288 |
| Our DFT code | r2scan+rvv10 | 500 | Se4F16 | 14.554 | 10 | −34847.34003 | 0.9248 5.9025 | −0.005 | 0.0043 |
| Our DFT code | r2scan+rvv10 | 500 | Se4F16 | 14.554 | 36 | −34847.33991 | 0.9248 5.9025 | −0.005 | 0.0044 |
| Our DFT code | r2scan+rvv10 (spin) | 500 | Si1F4 | 17.475 | 10 | −3881.38384 | −4.4989 4.3477 | −1.153 | 0.0357 |
| Our DFT code | r2scan+rvv10 | 500 | Si1F4 | 14.453 | 8 | −3881.45098 | −2.9641 5.8421 | 0.133 | 0.0380 |
| Our DFT code | r2scan+rvv10 | 500 | Si1F4 | 14.402 | 10 | −3881.45117 | −2.9696 5.8675 | 0.007 | 0.0007 |
| Our DFT code | r2scan+rvv10 | 500 | Si1F4 | 14.402 | 29 | −3881.45112 | −2.9295 5.8674 | 0.007 | 0.0007 |
| Our DFT code | r2scan+rvv10 (spin) | 500 | Y4Si4F28 | 12.203 | 10 | −40710.36703 | 1.6016 10.2211 | −1.411 | 0.0448 |
| Our DFT code | r2scan+rvv10 | 500 | Y4Si4F28 | 11.977 | 8 | −40710.40884 | 1.8213 10.4750 | −0.000 | 0.0476 |
| Our DFT code | r2scan+rvv10 | 500 | Y4Si4F28 | 11.977 | 33 | −40710.40875 | 1.8210 10.4749 | 0.000 | 0.0476 |
| Our DFT code | r2scan+rvv10 (spin) | 500 | Se1F6 | 13.087 | 19 | −10328.18883 | −1.1915 4.0975 | −0.424 | 0.0363 |
| Our DFT code | r2scan+rvv10 | 500 | Se1F6 | 12.917 | 14 | −10328.19027 | −1.0527 4.2336 | −0.206 | 0.0214 |
| Our DFT code | r2scan+rvv10 | 500 | Se1F6 | 12.822 | 14 | −10328.19061 | −0.9778 4.3202 | 0.008 | 0.0004 |
| Our DFT code | r2scan+rvv10 | 500 | Se1F6 | 12.822 | 74 | −10328.19055 | −0.9778 4.3203 | 0.009 | 0.0004 |
| Our DFT code | r2scan+rvv10 (spin) | 500 | Se4O4F8 | 16.409 | 12 | −30644.98005 | 1.0454 5.6655 | −1.181 | 0.1360 |
| Our DFT code | r2scan+rvv10 | 500 | Se4O4F8 | 15.344 | 10 | −30645.03196 | 1.8078 6.2979 | −0.066 | 0.0330 |
| Our DFT code | r2scan+rvv10 | 500 | Se4O4F8 | 15.372 | 10 | −30645.03234 | 1.7958 6.2767 | −0.010 | 0.0028 |
| Our DFT code | r2scan+rvv10 | 500 | Se4O4F8 | 15.372 | 39 | −30645.03240 | 1.7958 6.2767 | −0.010 | 0.0028 |
| Our DFT code | r2scan+rvv10 (spin) | 500 | Se4F24 | 15.523 | 10 | −41312.44361 | −2.7661 2.5966 | −1.257 | 0.0629 |
| Our DFT code | r2scan+rvv10 | 500 | Se4F24 | 12.730 | 8 | −41312.79291 | −0.8619 4.3929 | 0.065 | 0.0050 |
| Our DFT code | r2scan+rvv10 | 500 | Se4F24 | 12.769 | 10 | −41312.79272 | −0.8950 4.3606 | 0.023 | 0.0043 |
| Our DFT code | r2scan+rvv10 | 500 | Se4F24 | 12.769 | 28 | −41312.79247 | −0.8950 4.3606 | 0.023 | 0.0043 |
| Our DFT code | r2scan+rvv10 (spin) | 500 | Se3F18 | 15.443 | 13 | −30984.29966 | −2.7217 2.6083 | −1.137 | 0.1018 |
| Our DFT code | r2scan+rvv10 | 500 | Se3F18 | 12.765 | 9 | −30984.58395 | −0.9023 4.3792 | 0.186 | 0.0368 |
| Our DFT code | r2scan+rvv10 | 500 | Se3F18 | 12.799 | 12 | −30984.58454 | −0.9412 4.3331 | −0.012 | 0.0032 |
| Our DFT code | r2scan+rvv10 | 500 | Se3F18 | 12.799 | 46 | −30984.58450 | −0.9305 4.3331 | −0.011 | 0.0032 |

Its other runs
| Program | Run | Functional | Cutoff or basis | Atoms | k-mesh | Charge | Energy (eV) | Levels round the gap (eV) |
| --- | --- | --- | --- | --- | --- | --- | --- | --- |
| VASP | supercell | pbesol | 420 eV | 114 | one point |  | −622.12101 | −2.002 −1.984 2.981 3.008 |
| VASP | supercell | pbesol | 420 eV | 114 | one point | -1 | −623.07508 | −1.026 −0.511 2.851 2.879 |
| VASP | supercell | pbesol | 420 eV | 114 | one point | -1 | −620.97196 | 0.285 0.344 2.869 2.929 |
| VASP | supercell | pbesol | 420 eV | 114 | one point | -1 | −622.02960 | −0.428 −0.151 2.864 2.917 |
| VASP | supercell | pbesol | 420 eV | 114 | one point | +1 | −621.20375 | −1.928 −1.875 −0.151 3.086 |
| VASP | supercell | pbesol | 420 eV | 114 | one point | +1 | −621.21790 | −1.921 −1.854 −0.122 3.099 |
| VASP | supercell | pbesol | 420 eV | 114 | one point | +1 | −620.66808 | −1.900 −1.878 1.207 2.121 |
| VASP | supercell | pbesol | 420 eV | 114 | one point | -1 | −623.07115 | −1.071 −0.597 2.801 2.845 |
| VASP | supercell | pbesol | 420 eV | 114 | one point |  | −622.16181 | −1.978 −1.930 2.976 3.016; −2.011 −1.975 −1.095 2.977 |
| VASP | supercell | pbesol | 420 eV | 114 | one point |  | −622.06450 | −1.923 −1.812 2.981 3.016; −2.030 −1.917 −1.080 2.981 |
| VASP | supercell | pbesol | 420 eV | 114 | one point |  | −622.16766 | −1.965 −1.865 2.990 3.018; −2.010 −1.962 −1.013 2.991 |
| VASP | supercell | r2scan+rvv10 | 420 eV | 114 | one point |  | −919.84269 | −2.405 −2.395 3.092 3.137 |
| VASP | supercell | r2scan+rvv10 | 420 eV | 114 | one point | -1 | −920.61311 | −1.455 −0.889 2.946 2.989 |
| VASP | supercell | r2scan+rvv10 | 420 eV | 114 | one point | +1 | −918.19210 | −2.288 −2.244 0.029 3.215 |
| VASP | supercell | r2scan+rvv10 | 420 eV | 114 | one point |  | −919.49864 | −2.381 −2.371 3.054 3.107; −2.417 −2.378 −0.872 3.056 |
| VASP | supercell | pbesol | 420 eV | 114 | one point |  | −622.11586 | −2.004 −1.986 2.981 3.004 |
| VASP | supercell | r2scan+rvv10 | 420 eV | 114 | one point | -1 | −919.29922 | 0.324 1.348 2.787 2.904 |
